# More states and competing phases in DFT: CeTm3Ga2

DFT here is VASP in r²SCAN+rVV10.

Ce2Ga, as DFT relaxed it:
Pnma; a 6.444, b 4.640, c 10.063, α 90.0, β 90.0, γ 90.0
Ce 4c 0.806 0.750 0.576
Ce 4c 0.613 0.250 0.687
Ga 4c 0.300 0.750 0.621
Ce has 12 or 13 neighbours at 2.86–3.95 Å (uncounted ones from 3.29); Ga has 10 neighbours at 3.05–3.29 Å.

The relaxation of Ce2Ga on the coarser k-mesh, printed by the script:
step   energy/eV  volume/Å³  force/(eV/Å)  pressure/GPa  cycles
   1  -293.73212    307.251        0.1114        -1.899      93
   2   -293.7791    301.146        0.1309        -0.708      66
   3  -293.83167    299.126        0.0837         0.671      56
   4  -293.99624    302.506        0.2241        -0.341      33
   5  -293.90161    302.506        0.1897        -0.837      96
   6  -293.91429    296.493        0.1798         0.403      89
   7  -293.93914    297.546        0.0464         0.117      30
   8  -293.97393    298.156        0.0895         0.036      41
   9  -293.88782    301.223        0.3769        -0.202       5
  10  -293.97876    298.623        0.2269         0.344      18
  11  -294.00323    300.119        0.2281         0.063      24
  12  -294.01681    299.227        0.1728         0.296      13
  13  -294.03556    298.851        0.0765          0.32      13
  14  -294.04242    299.039        0.0125         0.433      21
  15  -294.04496    300.227        0.0184         0.185      21
  16  -294.04509    300.478        0.0194         1.356      11
  17  -293.97319    307.874        0.2075        -1.414      22
  18  -294.04015    302.816        0.0418        -0.408      20
  19  -294.04374    301.982        0.0167        -0.218      13
  20  -294.04538    300.867        0.0103          0.05      15
  21   -294.0454    300.856        0.0075         0.043      28
  22  -294.04536    300.801        0.0078         1.974      15
  23  -294.04531    300.857        0.0037         0.512      18
  24  -294.04526    300.864        0.0029         0.046      23
  25  -294.04534    300.866        0.0067         1.381      15
  26  -294.04532     300.89        0.0094         0.411      15
  27  -294.04541    300.872        0.0085         2.021      11
  28  -293.94618    301.442        0.2114         0.161      23
  29  -294.04541     300.88        0.0034         0.036      17
  30  -294.04544    300.875        0.0014         0.064      27

VASP's OSZICAR for Ce2Ga, on the final 7×5×4 k-mesh:
       N       E                     dE             d eps       ncg     rms          rms(c)
DAV:   1     0.167869957246E+04    0.16787E+04   -0.66892E+04 17280   0.182E+03
DAV:   2     0.123413826667E+03   -0.15553E+04   -0.14184E+04 18015   0.401E+02
DAV:   3    -0.289772608515E+03   -0.41319E+03   -0.39707E+03 21615   0.225E+02
DAV:   4    -0.335045191039E+03   -0.45273E+02   -0.43024E+02 29115   0.721E+01
DAV:   5    -0.337321160107E+03   -0.22760E+01   -0.22239E+01 30810   0.165E+01
DAV:   6    -0.337462631280E+03   -0.14147E+00   -0.14032E+00 32925   0.390E+00    0.723E+01
DAV:   7    -0.293553147791E+03    0.43909E+02   -0.22868E+01 26460   0.197E+01    0.443E+01
DAV:   8    -0.295024822822E+03   -0.14717E+01   -0.11862E+01 29970   0.993E+00    0.388E+01
DAV:   9    -0.293375400206E+03    0.16494E+01   -0.55634E+00 29385   0.751E+00    0.328E+01
DAV:  10    -0.293932035673E+03   -0.55664E+00   -0.23009E+00 28245   0.419E+00    0.175E+01
DAV:  11    -0.294000596168E+03   -0.68560E-01   -0.89309E-01 32085   0.360E+00    0.871E+00
DAV:  12    -0.293902867727E+03    0.97728E-01   -0.61467E-01 30225   0.232E+00    0.712E+00
DAV:  13    -0.293938767243E+03   -0.35900E-01   -0.11782E-01 31290   0.942E-01    0.527E+00
DAV:  14    -0.293945556407E+03   -0.67892E-02   -0.14257E-01 31005   0.121E+00    0.720E+00
DAV:  15    -0.293992259066E+03   -0.46703E-01   -0.61566E-02 29595   0.679E-01    0.625E+00
DAV:  16    -0.294029033976E+03   -0.36775E-01   -0.47457E-02 27015   0.735E-01    0.473E+00
DAV:  17    -0.294080954336E+03   -0.51920E-01   -0.28901E-01 30750   0.174E+00    0.324E+00
DAV:  18    -0.294083161256E+03   -0.22069E-02   -0.75580E-02 30060   0.956E-01    0.210E+00
DAV:  19    -0.294088294962E+03   -0.51337E-02   -0.11711E-02 31875   0.390E-01    0.162E+00
DAV:  20    -0.294092006194E+03   -0.37112E-02   -0.13049E-02 30390   0.388E-01    0.118E+00
DAV:  21    -0.294096219642E+03   -0.42134E-02   -0.59516E-03 30525   0.265E-01    0.682E-01
DAV:  22    -0.294097464452E+03   -0.12448E-02   -0.39050E-03 29925   0.213E-01    0.577E-01
DAV:  23    -0.294097069672E+03    0.39478E-03   -0.29090E-03 31110   0.212E-01    0.550E-01
DAV:  24    -0.294097720045E+03   -0.65037E-03   -0.92699E-04 29610   0.110E-01    0.410E-01
DAV:  25    -0.294098112681E+03   -0.39264E-03   -0.71855E-04 29700   0.878E-02    0.224E-01
DAV:  26    -0.294098365880E+03   -0.25320E-03   -0.61786E-04 29640   0.794E-02    0.157E-01
DAV:  27    -0.294098515192E+03   -0.14931E-03   -0.50301E-04 29640   0.700E-02    0.716E-02
DAV:  28    -0.294098573992E+03   -0.58800E-04   -0.14881E-04 29295   0.404E-02    0.617E-02
DAV:  29    -0.294098587177E+03   -0.13186E-04   -0.63330E-05 29115   0.259E-02    0.458E-02
DAV:  30    -0.294098589861E+03   -0.26840E-05   -0.39728E-05 28005   0.197E-02    0.314E-02
DAV:  31    -0.294098586999E+03    0.28623E-05   -0.18673E-05 23220   0.139E-02
   1 F= -.29409859E+03 E0= -.29405205E+03  d E =-.930744E-01  mag=     6.8245

Ce5Ga3, as DFT relaxed it:
I4/mcm; a 12.033, b 12.033, c 5.698, α 90.0, β 90.0, γ 90.0
Ce 4b 0.000 0.500 0.250
Ce 16k 0.090 0.778 0.500
Ga 4a 0.000 0.000 0.250
Ga 8h 0.159 0.341 0.500
Ce has 12 or 14 neighbours at 2.85–4.07 Å (uncounted ones from 3.30); Ga has 10 neighbours at 2.85–3.32 Å.

The relaxation of Ce5Ga3 on the coarser k-mesh, printed by the script:
step   energy/eV  volume/Å³  force/(eV/Å)  pressure/GPa  cycles
   1  -378.78549    422.329        0.1428        -1.279      67
   2  -378.94794    413.937        0.1271        -0.139      28
   3   -378.9066    413.937        0.1375        -0.427     124
   4   -378.8953    405.712          0.13         0.629      24
   5  -378.93913    412.363         0.052        -0.017      22
   6  -378.94341    412.176        0.0078         0.048      17
   7  -378.94249    412.851        0.0016         1.912      12
   8  -378.76064    433.963        0.1149        -2.139      25
   9  -378.90767    422.367        0.0279        -1.079      24
  10  -378.92803    418.867        0.0091        -0.733      20
  11  -378.94316    412.575        0.0189         -0.06      20

VASP's OSZICAR for Ce5Ga3, on the final 7×4×4 k-mesh:
       N       E                     dE             d eps       ncg     rms          rms(c)
DAV:   1     0.237757492144E+04    0.23776E+04   -0.88342E+04 21600   0.194E+03
DAV:   2     0.281069320238E+03   -0.20965E+04   -0.19441E+04 23790   0.435E+02
DAV:   3    -0.334433216846E+03   -0.61550E+03   -0.59106E+03 26550   0.266E+02
DAV:   4    -0.430459581238E+03   -0.96026E+02   -0.90890E+02 34530   0.105E+02
DAV:   5    -0.437038957282E+03   -0.65794E+01   -0.63309E+01 37490   0.276E+01
DAV:   6    -0.437472176133E+03   -0.43322E+00   -0.42512E+00 39840   0.656E+00    0.900E+01
DAV:   7    -0.381192312161E+03    0.56280E+02   -0.83376E+01 33380   0.251E+01    0.445E+01
DAV:   8    -0.382107455391E+03   -0.91514E+00   -0.44111E+01 37970   0.196E+01    0.669E+01
DAV:   9    -0.381260710364E+03    0.84675E+00   -0.11457E+02 37580   0.249E+01    0.399E+01
DAV:  10    -0.380760796314E+03    0.49991E+00   -0.15647E+01 34610   0.834E+00    0.208E+01
DAV:  11    -0.378726171574E+03    0.20346E+01   -0.49715E+00 37170   0.545E+00    0.105E+01
DAV:  12    -0.378456375894E+03    0.26980E+00   -0.17864E+00 35800   0.372E+00    0.765E+00
DAV:  13    -0.378534303325E+03   -0.77927E-01   -0.43123E-01 37140   0.162E+00    0.790E+00
DAV:  14    -0.378501423815E+03    0.32880E-01   -0.52288E-02 38480   0.756E-01    0.817E+00
DAV:  15    -0.378680697863E+03   -0.17927E+00   -0.63743E-01 34300   0.170E+00    0.109E+01
DAV:  16    -0.378723896361E+03   -0.43198E-01   -0.10612E-01 35430   0.876E-01    0.916E+00
DAV:  17    -0.378817029437E+03   -0.93133E-01   -0.18023E-01 36240   0.941E-01    0.130E+01
DAV:  18    -0.378803114158E+03    0.13915E-01   -0.10680E-01 35580   0.900E-01    0.109E+01
DAV:  19    -0.378843755178E+03   -0.40641E-01   -0.51615E-02 36270   0.626E-01    0.116E+01
DAV:  20    -0.379035352154E+03   -0.19160E+00   -0.24156E-01 36320   0.120E+00    0.127E+01
DAV:  21    -0.379007966191E+03    0.27386E-01   -0.60234E-02 34160   0.692E-01    0.106E+01
DAV:  22    -0.378911093475E+03    0.96873E-01   -0.39145E-01 34930   0.140E+00    0.635E+00
DAV:  23    -0.378928730964E+03   -0.17637E-01   -0.52727E-02 35230   0.593E-01    0.570E+00
DAV:  24    -0.378929972547E+03   -0.12416E-02   -0.56080E-03 36450   0.196E-01    0.537E+00
DAV:  25    -0.378929915431E+03    0.57115E-04   -0.72728E-04 33130   0.849E-02    0.534E+00
DAV:  26    -0.378931824573E+03   -0.19091E-02   -0.21279E-03 32250   0.100E-01    0.482E+00
DAV:  27    -0.378933501470E+03   -0.16769E-02   -0.36456E-03 34570   0.151E-01    0.444E+00
DAV:  28    -0.378938919213E+03   -0.54177E-02   -0.44766E-03 31780   0.117E-01    0.397E+00
DAV:  29    -0.378939234363E+03   -0.31515E-03   -0.40385E-04 32510   0.567E-02    0.389E+00
DAV:  30    -0.378938523635E+03    0.71073E-03   -0.63710E-04 32870   0.775E-02    0.376E+00
DAV:  31    -0.378945484981E+03   -0.69613E-02   -0.11848E-02 35230   0.323E-01    0.412E+00
DAV:  32    -0.378958693530E+03   -0.13209E-01   -0.33683E-02 36100   0.484E-01    0.436E+00
DAV:  33    -0.378962217759E+03   -0.35242E-02   -0.44044E-03 35290   0.182E-01    0.424E+00
DAV:  34    -0.378960683846E+03    0.15339E-02   -0.45682E-04 33090   0.754E-02    0.416E+00
DAV:  35    -0.378965814631E+03   -0.51308E-02   -0.28920E-03 32910   0.126E-01    0.429E+00
DAV:  36    -0.378994809330E+03   -0.28995E-01   -0.14770E-01 34320   0.693E-01    0.551E+00
DAV:  37    -0.378998131047E+03   -0.33217E-02   -0.89886E-03 33600   0.278E-01    0.539E+00
DAV:  38    -0.379001282012E+03   -0.31510E-02   -0.72720E-03 34410   0.188E-01    0.486E+00
DAV:  39    -0.379000515057E+03    0.76695E-03   -0.29882E-02 35390   0.443E-01    0.250E+00
DAV:  40    -0.378996270355E+03    0.42447E-02   -0.18818E-02 36090   0.362E-01    0.148E+00
DAV:  41    -0.378996228315E+03    0.42040E-04   -0.38374E-03 35160   0.166E-01    0.117E+00
DAV:  42    -0.378997349103E+03   -0.11208E-02   -0.22198E-03 34320   0.134E-01    0.924E-01
DAV:  43    -0.378999833029E+03   -0.24839E-02   -0.22548E-03 32560   0.128E-01    0.903E-01
DAV:  44    -0.379002001880E+03   -0.21689E-02   -0.66221E-03 33110   0.200E-01    0.708E-01
DAV:  45    -0.379003083702E+03   -0.10818E-02   -0.43149E-03 35120   0.173E-01    0.738E-01
DAV:  46    -0.379003224334E+03   -0.14063E-03   -0.16018E-03 32870   0.106E-01    0.801E-01
DAV:  47    -0.379002444092E+03    0.78024E-03   -0.12051E-03 33990   0.997E-02    0.537E-01
DAV:  48    -0.379002559457E+03   -0.11537E-03   -0.75614E-04 32620   0.694E-02    0.421E-01
DAV:  49    -0.379002734255E+03   -0.17480E-03   -0.26438E-04 30610   0.366E-02    0.287E-01
DAV:  50    -0.379002784142E+03   -0.49887E-04   -0.92272E-05 30260   0.247E-02    0.269E-01
DAV:  51    -0.379002778273E+03    0.58693E-05   -0.13322E-04 30190   0.280E-02    0.267E-01
DAV:  52    -0.379002728041E+03    0.50232E-04   -0.11070E-04 33420   0.300E-02    0.164E-01
DAV:  53    -0.379002746039E+03   -0.17998E-04   -0.60908E-05 30200   0.203E-02    0.131E-01
DAV:  54    -0.379002758077E+03   -0.12038E-04   -0.30844E-05 30930   0.141E-02    0.116E-01
DAV:  55    -0.379002763101E+03   -0.50247E-05   -0.32781E-05 27440   0.127E-02    0.919E-02
DAV:  56    -0.379002766450E+03   -0.33482E-05   -0.15613E-05 27780   0.111E-02
   1 F= -.37900277E+03 E0= -.37893340E+03  d E =-.138736E+00  mag=    12.2996

